# A search for the easiest hydrolysis for S123: Na3LiGa2Cu3Ag3I12

Its self-consistent runs, the preliminary ones and those for corrections included. Energies and band edges depend on the cutoff and k-points, and different programs and functionals share no zero
| Program | Functional | Cutoff (eV) | Cell | Å³/atom | k-points | Energy (eV) | Pressure (GPa) | Largest force (eV/Å) |
| --- | --- | --- | --- | --- | --- | --- | --- | --- |
| VASP | r2scan+rvv10 (spin) | 500 | Li1I1 | 26.575 | 10 | −31.13830 |  | 0.0000 |
| VASP | r2scan+rvv10 | 600 | Li1I1 | 26.802 | 8 | −31.13117 | −0.007 | 0.0000 |
| VASP | r2scan+rvv10 | 600 | Li1I1 | 26.802 | 20 | −31.14551 | −0.154 | 0.0000 |
| VASP | r2scan+rvv10 (spin) | 500 | Na1I1 | 33.328 | 8 | −30.57455 |  | 0.0000 |
| VASP | r2scan+rvv10 | 600 | Na1I1 | 32.666 | 8 | −30.57721 | 0.014 | 0.0000 |
| VASP | r2scan+rvv10 | 600 | Na1I1 | 32.666 | 20 | −30.58270 | −0.016 | 0.0000 |
| VASP | r2scan+rvv10 (spin) | 500 | Ga1Ag1I4 | 40.594 | 6 | −129.92664 |  | 0.0459 |
| VASP | r2scan+rvv10 | 600 | Ga1Ag1I4 | 39.175 | 5 | −129.92891 | 0.012 | 0.0022 |
| VASP | r2scan+rvv10 | 600 | Ga1Ag1I4 | 39.175 | 21 | −129.97453 | −0.120 | 0.0319 |
| VASP | r2scan+rvv10 (spin) | 500 | Ag4I4 | 34.133 | 8 | −174.39023 |  | 0.0677 |
| VASP | r2scan+rvv10 | 600 | Ag4I4 | 32.146 | 4 | −174.52116 | 0.008 | 0.0123 |
| VASP | r2scan+rvv10 | 600 | Ag4I4 | 32.146 | 16 | −174.55678 | −0.097 | 0.0174 |
| VASP | r2scan+rvv10 (spin) | 500 | Li4Ga4I16 | 39.202 | 5 | −469.68054 |  | 0.0755 |
| VASP | r2scan+rvv10 | 600 | Li4Ga4I16 | 36.349 | 3 | −469.87730 | −0.015 | 0.0116 |
| VASP | r2scan+rvv10 | 600 | Li4Ga4I16 | 36.349 | 11 | −469.93276 | −0.057 | 0.0173 |
| VASP | r2scan+rvv10 (spin) | 500 | Na4Ga4I16 | 41.724 | 4 | −467.44807 |  | 0.1343 |
| VASP | r2scan+rvv10 | 600 | Na4Ga4I16 | 39.343 | 3 | −467.57863 | −0.002 | 0.0323 |
| VASP | r2scan+rvv10 | 600 | Na4Ga4I16 | 39.343 | 11 | −467.60038 | −0.026 | 0.0345 |
| VASP | r2scan+rvv10 (spin) | 500 | I6Na5Li1 | 32.044 | 8 | −183.97353 |  | 0.0233 |
| VASP | r2scan+rvv10 | 600 | I6Na5Li1 | 31.683 | 5 | −183.97356 | −0.005 | 0.0013 |
| VASP | r2scan+rvv10 | 600 | I6Na5Li1 | 31.683 | 24 | −183.99633 | −0.005 | 0.0014 |
| VASP | r2scan+rvv10 | 600 | O1H2 | 650.000 | 1 | −15.06425 | −0.002 | 0.0013 |
| VASP | r2scan+rvv10 | 600 | O1H2 | 650.000 | 1 | −15.06426 | −0.002 | 0.0012 |
| VASP | r2scan+rvv10 | 600 | H1I1 | 975.000 | 1 | −27.42245 | 0.003 | 0.0047 |
| VASP | r2scan+rvv10 | 600 | H1I1 | 975.000 | 1 | −27.42405 | −0.000 | 0.0124 |
| VASP | r2scan+rvv10 (spin) | 500 | Ga4H12O12 | 7.406 | 6 | −195.26526 |  | 0.1107 |
| VASP | r2scan+rvv10 | 600 | Ga4H12O12 | 7.312 | 6 | −195.34767 | 0.016 | 0.0227 |
| VASP | r2scan+rvv10 | 600 | Ga4H12O12 | 7.312 | 23 | −195.34682 | 0.017 | 0.0226 |
| VASP | r2scan+rvv10 (spin) | 500 | Li8Ag2I10 | 33.340 | 4 | −336.18604 |  | 0.0665 |
| VASP | r2scan+rvv10 | 600 | Li8Ag2I10 | 32.834 | 4 | −336.28969 | 0.005 | 0.0162 |
| VASP | r2scan+rvv10 | 600 | Li8Ag2I10 | 32.834 | 8 | −336.31805 | −0.052 | 0.0172 |
| VASP | r2scan+rvv10 (spin) | 500 | Na4Li1I5 | 31.919 | 4 | −153.39644 |  | 0.0387 |
| VASP | r2scan+rvv10 | 600 | Na4Li1I5 | 31.469 | 4 | −153.41171 | −0.003 | 0.0059 |
| VASP | r2scan+rvv10 | 600 | Na4Li1I5 | 31.469 | 14 | −153.42865 | −0.015 | 0.0060 |
